# Optical properties: Ca3Cr2Ga2O3F18, polymorph S16

The nominal charges in Ca3Cr2Ga2O3F18 are Ca +2, Cr +6, Ga +3, O -2 and F -1.

Optical properties of Ca3Cr2Ga2O3F18 in polymorph S16
Structure: S16 (P1), 28 atoms
Spins: parallel, the lowest order found in this cell; U − J: Cr 2.2 eV, as calculated in VASP for this composition, chosen within the range tried to match HSE06's moment
Method: independent electrons in r²SCAN+rVV10+U, shifted by 1.54 eV to HSE06's gap
Left out: excitons, local fields (not in the ±; a field response has them), transitions that need a phonon, spin–orbit coupling in the spectrum, bands over 28 eV up, transitions within an open shell
Not converged: absorption just above the edge, and so its onset and a film's efficiency


VASP, diagonal of the static dielectric tensor before the shift (principal values and birefringence use the whole tensor)
     E(ev)        X           Y           Z
    0.000000    2.432289    2.310271    2.240363

VASP, HSE06's levels at the band edges (eV)
 spin component 1
 k-point     6 :       0.5000    0.0000    0.5000
  band No.  band energies     occupation
    116      -0.2630      1.00000
    117      -0.2417      1.00000
    118       2.7610      0.00000
    119       2.7934      0.00000
 spin component 1
 k-point     3 :       0.0000    0.5000    0.0000
  band No.  band energies     occupation
    116      -0.2724      1.00000
    117      -0.2468      1.00000
    118       2.7530      0.00000
    119       2.7981      0.00000

Direct transitions in r²SCAN+rVV10+U, with oscillator strengths f along x, y, z
lowest: 1.461 eV at (0, 0.5, 0) in spin 1, (O p 96%) → (Cr d 63% and O p 29%), f = 0.0002, 0.0002, 0.0002
no single one among the 20 lowest at each point (from at most the 11 highest filled bands to at most the 7 lowest empty ones) has f ≥ 0.05

First and highest prominent peaks of the mean ε₂ below 13 eV
3.08 eV: 0.14, O p → Cr d 60% and O p → O p 28% (at the absorption edge, so the first search, which began there, missed it; with so few k-points its height is rough)
5.84 eV: 0.63, F p → Cr d 56% and F p → O p 26%
9.42 eV: 2.11, F p → Cr d 49% and F p → O p 17%

Gap within each spin, in r²SCAN+U and in HSE06, both at 500 eV on a 2×2×2 mesh plus the band edges' points, with no rVV10 (eV)
spin 1: 1.45, 3.00
spin 2: 4.55, 5.95

Colour of daylight after 10 µm (CIELAB)
after the shift: L* 100, a* -1, b* 1
with no shift: L* 61, a* 49, b* -62

Values (± is the change between k-meshes, and at least the last digit)
Gap in r²SCAN+rVV10+U (eV): 1.46
Gap in HSE06 (eV): 2.99 ± 0.01
Least direct gap after the shift (eV): 3.00 ± 0.01
Mean electronic permittivity after the shift: 2.15 ± 0.01
Most that the missing bands could add to it, by the sum rule: 0.65
Mean permittivity with no shift: 2.33
Mean index at 589 nm: 1.484 ± 0.001
Birefringence at 589 nm without local fields: 0.113 ± 0.001
Abbe number: 27 ± 1
Energy at which absorption first reaches 1 per µm (eV): 3.01 ± 0.01
Absorption 0.5 eV above the least direct gap (1/µm): 0.1 ± 0.1
Ideal solar efficiency of a 500 nm film (%): 1.9 ± 0.1
Solar limit of a perfect absorber with the same gap (%): 4.7 ± 0.1



Wall time and hardware
r²SCAN+rVV10+U, self-consistent (for the spectrum), in VASP at 600 eV, 28 atoms of S16 (P1), 10 k-points, 144 bands: 721 s on 16 CPU cores (AMD EPYC)
r²SCAN+rVV10+U, dielectric function at the held density (for the spectrum), in VASP at 600 eV, 28 atoms of S16 (P1), 14 k-points, 240 bands: 412 s on 16 CPU cores (AMD EPYC)
r²SCAN+rVV10+U, dielectric function at the held density (for the spectrum), in VASP at 600 eV, 28 atoms of S16 (P1), 31 k-points, 240 bands: 888 s on 16 CPU cores (AMD EPYC)
r²SCAN+rVV10+U, dipoles at single k-points at the held density (for the spectrum), in VASP at 600 eV, 28 atoms of S16 (P1), 3 k-points, 160 bands: 108 s on 16 CPU cores (AMD EPYC)
r²SCAN+U, self-consistent (for HSE06's gap), in VASP at 500 eV, 28 atoms of S16 (P1), 8 k-points, 142 bands: 371 s on 16 CPU cores (AMD EPYC)
r²SCAN+U, continued with the band edges' points (for HSE06's gap), in VASP at 500 eV, 28 atoms of S16 (P1), 8 k-points, 142 bands: 156 s on 16 CPU cores (AMD EPYC)
HSE06, self-consistent from converged r²SCAN+U orbitals (for HSE06's gap), in VASP at 500 eV, 28 atoms of S16 (P1), 8 k-points, 124 bands: 2413 s on 16 CPU cores (AMD EPYC)
r²SCAN+U, self-consistent (for the error bar of HSE06's gap), in VASP at 500 eV, 28 atoms of S16 (P1), 4 k-points, 142 bands: 297 s on 16 CPU cores (AMD EPYC)
r²SCAN+U, continued with the band edges' points (for the error bar of HSE06's gap), in VASP at 500 eV, 28 atoms of S16 (P1), 4 k-points, 142 bands: 137 s on 16 CPU cores (AMD EPYC)
HSE06, self-consistent from converged r²SCAN+U orbitals (for the error bar of HSE06's gap), in VASP at 500 eV, 28 atoms of S16 (P1), 4 k-points, 124 bands: 853 s on 16 CPU cores (AMD EPYC)

Further known sources of error: the limited number of empty bands.
